# Searches of neighbouring compositions: Y2Ti3Pb3H30

DFT here is VASP in r²SCAN+rVV10. “The potential” is a learned interatomic potential.

Y3Ti2H16, as DFT relaxed it:
P21/c; a 6.035, b 7.493, c 8.146, α 90.0, β 111.8, γ 90.0
Y 4e 0.077 0.170 0.200
Y 2b 0.500 0.000 0.000
Ti 4e 0.297 0.951 0.573
H 4e 0.955 0.880 0.522
H 4e 0.254 0.792 0.039
H 4e 0.745 0.363 0.736
H 4e 0.663 0.625 0.765
H 4e 0.435 0.141 0.482
H 4e 0.426 0.430 0.732
H 4e 0.848 0.414 0.161
H 4e 0.126 0.416 0.441
Y has 10 or 11 H at 2.13–2.51 Å; Ti has 9 H at 1.80–2.02 Å.

The relaxation of Y3Ti2H16 on the coarser k-mesh, printed by the script:
step   energy/eV  volume/Å³  force/(eV/Å)  pressure/GPa  cycles
   1  -311.92788    336.864        0.1862         1.141      11
   2  -311.96597    342.068        0.0153         0.012      12

VASP's OSZICAR for Y3Ti2H16, on the final 6×5×5 k-mesh:
       N       E                     dE             d eps       ncg     rms          rms(c)
DAV:   1    -0.312148689316E+03   -0.31215E+03   -0.42940E+00 17224   0.108E+01    0.293E+00
DAV:   2    -0.312056844705E+03    0.91845E-01   -0.58236E-01 19408   0.832E+00    0.212E+00
DAV:   3    -0.312003744921E+03    0.53100E-01   -0.11166E-01 20208   0.337E+00    0.746E-01
DAV:   4    -0.312000965994E+03    0.27789E-02   -0.35613E-02 20304   0.753E-01    0.799E-01
DAV:   5    -0.312001123642E+03   -0.15765E-03   -0.20155E-03 21320   0.276E-01    0.787E-01
DAV:   6    -0.312001120070E+03    0.35718E-05   -0.20930E-04 20064   0.101E-01    0.103E+00
DAV:   7    -0.312001596617E+03   -0.47655E-03   -0.16423E-03 18552   0.157E-01    0.639E-01
DAV:   8    -0.312001529951E+03    0.66665E-04   -0.17044E-04 20016   0.545E-02    0.438E-01
DAV:   9    -0.312001500817E+03    0.29135E-04   -0.97421E-06 10312   0.204E-02    0.326E-01
DAV:  10    -0.312001462988E+03    0.37829E-04   -0.14627E-04 17456   0.574E-02    0.128E-02
DAV:  11    -0.312001465885E+03   -0.28965E-05   -0.10825E-05  9272   0.398E-02
   1 F= -.31200147E+03 E0= -.31196368E+03  d E =-.755756E-01

TiH2, as DFT relaxed it:
I4/mmm; a 3.187, b 3.187, c 4.167, α 90.0, β 90.0, γ 90.0
Ti 2a 0.000 0.000 0.000
H 4d 0.500 0.000 0.250
Ti has 8 H at 1.90 Å.

The relaxation of TiH2 on the coarser k-mesh, printed by the script:
step  energy/eV  volume/Å³  force/(eV/Å)  pressure/GPa  cycles
   1  -23.42497      21.57             0        -2.792       7
   2  -23.42082     20.906             0         1.291       8
   3  -23.42722     21.002             0         1.273       8
   4  -23.42872     21.159             0        -0.026       8

VASP's OSZICAR for TiH2, on the final 13×13×15 k-mesh:
       N       E                     dE             d eps       ncg     rms          rms(c)
DAV:   1    -0.234324382604E+02   -0.23432E+02   -0.23326E-01 41348   0.600E+00    0.445E-01
DAV:   2    -0.234315134297E+02    0.92483E-03   -0.40146E-03 43944   0.145E+00    0.192E-01
DAV:   3    -0.234318107659E+02   -0.29734E-03   -0.46030E-04 42288   0.194E-01    0.101E-01
DAV:   4    -0.234320189785E+02   -0.20821E-03   -0.21056E-04 42688   0.139E-01    0.143E-02
DAV:   5    -0.234320236631E+02   -0.46846E-05   -0.79517E-06 43096   0.446E-02    0.567E-03
DAV:   6    -0.234320244736E+02   -0.81057E-06   -0.42416E-07 24936   0.128E-02
   1 F= -.23432024E+02 E0= -.23429687E+02  d E =-.467545E-02

H, as DFT relaxed it:
I4/mmm; a 3.259, b 3.259, c 4.377, α 90.0, β 90.0, γ 90.0
H 4e 0.000 0.000 0.915
H–H contacts of 0.74 Å.

The relaxation of H on the coarser k-mesh, printed by the script:
step  energy/eV  volume/Å³  force/(eV/Å)  pressure/GPa  cycles
   1   -6.82099     34.557         0.032         -0.14       6
   2   -6.82119      33.87        0.0397        -0.134       6
   3   -6.82227     30.466        0.0217        -0.165       7
   4   -6.82317     26.447        0.0474        -0.107       7
   5   -6.82291     23.083        0.0153        -0.062       7
   6   -6.82331     23.448         0.062         -0.21       7
   7    -6.8239     23.704        0.0618        -0.221       7
   8   -6.82457     23.998        0.0832        -0.002       7
   9   -6.82453     23.014        0.0887         0.046       7
  10   -6.82455     22.412        0.0557         0.019       7
  11   -6.82479     22.331        0.0731          0.05       7
  12    -6.8253       22.6         0.022        -0.061       7
  13   -6.82558     22.986        0.0353        -0.061       7
  14   -6.82573     23.313        0.0418        -0.207       7
  15   -6.82569     23.245        0.0017        -0.133       7

VASP's OSZICAR for H, on the final 13×13×14 k-mesh:
       N       E                     dE             d eps       ncg     rms          rms(c)
DAV:   1    -0.682544069480E+01   -0.68254E+01   -0.38290E-02 18104   0.843E-01    0.783E-02
DAV:   2    -0.682555793001E+01   -0.11724E-03   -0.34607E-04 23494   0.702E-02    0.542E-02
DAV:   3    -0.682563457617E+01   -0.76646E-04   -0.16135E-04 18746   0.566E-02    0.111E-02
DAV:   4    -0.682563141977E+01    0.31564E-05   -0.13523E-05 18722   0.160E-02    0.620E-03
DAV:   5    -0.682563336910E+01   -0.19493E-05   -0.34270E-06 20312   0.896E-03    0.998E-04
DAV:   6    -0.682563335260E+01    0.16502E-07   -0.69271E-08 20978   0.119E-03
   1 F= -.68256334E+01 E0= -.68256334E+01  d E =-.284633E-10

The lowest states of the two searches for YTiH9Pb, in the potential:
group  atoms  Å³/atom  meV/atom
P1        48    11.89       0.0
P1        48    11.90       0.0
P1        48    11.92       0.0
P1        48    11.90       0.0
P1        48    11.98       1.3
P1        48    12.05       1.5
P1        48    12.07       1.6
P1        48    12.02       1.6
P1        48    12.15       5.7
P1        48    12.15       6.8
P1        48    12.61       7.7
P1        48    11.78      11.9

The lowest of them:
P1; a 6.713, b 6.714, c 14.745, α 83.2, β 89.4, γ 60.0
Y 0.864 0.674 0.456
Y 0.666 0.578 0.240
Y 0.864 0.172 0.456
Y 0.362 0.674 0.456
Ti 0.164 0.068 0.256
Ti 0.164 0.581 0.256
Ti 0.361 0.179 0.438
Ti 0.676 0.068 0.256
H 0.342 0.222 0.306
H 0.849 0.732 0.301
H 0.515 0.870 0.438
H 0.053 0.702 0.811
H 0.997 0.916 0.225
H 0.707 0.482 0.529
H 0.052 0.333 0.439
H 0.687 0.530 0.384
H 0.332 0.590 0.639
H 0.138 0.733 0.826
H 0.923 0.568 0.643
H 0.189 0.525 0.384
H 0.189 0.033 0.384
H 0.058 0.236 0.850
H 0.076 0.221 0.801
H 0.416 0.070 0.668
H 0.243 0.022 0.520
H 0.850 0.208 0.301
H 0.682 0.033 0.384
H 0.482 0.946 0.231
H 0.325 0.732 0.301
H 0.625 0.656 0.818
H 0.030 0.398 0.231
H 0.243 0.411 0.520
H 0.857 0.698 0.641
H 0.038 0.822 0.509
H 0.845 0.126 0.643
H 0.610 0.697 0.863
H 0.437 0.038 0.719
H 0.515 0.333 0.439
H 0.973 0.054 0.640
H 0.546 0.270 0.807
H 0.631 0.216 0.847
H 0.407 0.642 0.642
H 0.632 0.022 0.520
H 0.482 0.398 0.231
Pb 0.310 0.296 0.083
Pb 0.817 0.811 0.066
Pb 0.817 0.282 0.067
Pb 0.288 0.811 0.066
Y has 7 or 10 H at 2.03–2.38 Å; Ti has 7 or 10 H at 1.79–2.12 Å; Pb has 0 or 4 H at 2.78–3.27 Å; H–H contacts of 0.74–0.75 Å.

The lowest states of the two searches for Y2Ti2H16Pb, in the potential:
group  atoms  Å³/atom  meV/atom
P21/m     42     8.90       0.0
P-1       21     8.90       0.7
P-1       21     8.90       0.7
C2/c      42     8.96       1.0
P-1       42     9.05       1.7
P-1       21     9.17       2.1
P-1       21     9.17       2.1
Cm        42     9.10       4.6
P1        21     8.99       7.6
P1        21     8.99       7.6
P1        42     8.76       8.8
P1        42     8.98      10.4

The lowest of them:
P21; a 7.332, b 7.456, c 7.753, α 90.0, β 118.1, γ 90.0
Y 2a 0.970 0.763 0.230
Y 2a 0.969 0.246 0.230
Ti 2a 0.310 0.005 0.123
Ti 2a 0.720 0.005 0.428
H 2a 0.576 0.006 0.161
H 2a 0.105 0.505 0.668
H 2a 0.989 0.005 0.616
H 2a 0.812 0.236 0.425
H 2a 0.484 0.864 0.332
H 2a 0.812 0.774 0.425
H 2a 0.335 0.150 0.947
H 2a 0.806 0.005 0.021
H 2a 0.484 0.145 0.334
H 2a 0.180 0.220 0.095
H 2a 0.172 0.005 0.276
H 2a 0.058 0.005 0.915
H 2a 0.724 0.143 0.619
H 2a 0.180 0.790 0.095
H 2a 0.723 0.866 0.619
H 2a 0.664 0.360 0.053
Pb 2a 0.545 0.005 0.765
Y has 11 H at 2.14–2.39 Å; Ti has 9 H at 1.76–1.88 Å; Pb has 3 H at 2.00–2.34 Å; Ti–Ti contacts of 2.82 Å.

The lowest states of the two searches for Y3Ti2H17Pb, in the potential:
group  atoms  Å³/atom  meV/atom
P-1       46     8.75       0.0
P1        46     9.01       0.9
P1        46     8.95       1.7
P1        46     8.83       2.1
P1        46     8.87       2.5
P1        46     8.87       2.8
P1        46     8.88       8.1
P1        46     8.91       8.4
P1        46     8.84       9.9
P1        46     8.89      10.5
P1        23     9.01      11.8
P1        46     8.95      12.3

The lowest of them:
P-1; a 6.215, b 6.723, c 10.178, α 78.3, β 81.0, γ 76.6
Y 2i 0.164 0.501 0.326
Y 2i 0.662 0.971 0.826
Y 2i 0.758 0.401 0.091
Ti 2i 0.370 0.402 0.633
Ti 2i 0.890 0.869 0.117
H 2i 0.559 0.583 0.553
H 2i 0.676 0.824 0.658
H 2i 0.860 0.403 0.448
H 2i 0.142 0.400 0.769
H 2i 0.682 0.362 0.304
H 2i 0.937 0.701 0.796
H 2i 0.835 0.696 0.437
H 2i 0.973 0.104 0.741
H 2i 0.655 0.229 0.630
H 2i 0.514 0.380 0.783
H 2i 0.975 0.911 0.935
H 2i 0.368 0.107 0.954
H 2i 0.689 0.099 0.166
H 2i 0.406 0.371 0.091
H 2i 0.082 0.343 0.974
H 2i 0.639 0.850 0.268
H 2i 0.174 0.713 0.118
Pb 2i 0.246 0.963 0.545
Y has 10 to 12 H at 2.12–2.58 Å; Ti has 9 H at 1.77–2.01 Å; Pb has 6 H at 2.27–2.67 Å; Ti–Ti contacts of 3.01 Å.

The lowest states of the two searches for Y3Ti2H19Pb, in the potential:
group  atoms  Å³/atom  meV/atom
P1        50     9.53       0.0
P1        50     9.36       0.4
P1        50     9.38       0.7
P1        50     9.57       2.2
P1        50     9.51       2.3
Pm        50     9.52       2.9
P1        50     9.45       4.4
P1        50     9.44       4.6
P1        50     9.43       4.6
P1        50     9.44       7.6
P1        50     9.55       8.2
P1        50     9.43       9.5

The lowest of them:
P1; a 7.494, b 7.509, c 9.537, α 90.1, β 90.1, γ 117.4
Y 0.487 0.972 0.280
Y 0.944 0.506 0.223
Y 0.401 0.426 0.250
Y 0.487 0.973 0.722
Y 0.950 0.521 0.779
Y 0.408 0.437 0.752
Ti 0.240 0.604 0.501
Ti 0.323 0.676 0.002
Ti 0.645 0.349 0.502
Ti 0.580 0.267 0.001
H 0.705 0.537 0.360
H 0.706 0.541 0.641
H 0.713 0.204 0.867
H 0.710 0.202 0.134
H 0.238 0.774 0.145
H 0.991 0.037 0.497
H 0.943 0.504 0.502
H 0.597 0.100 0.502
H 0.072 0.622 0.001
H 0.665 0.470 0.126
H 0.483 0.971 0.002
H 0.977 0.933 0.511
H 0.509 0.726 0.142
H 0.384 0.858 0.500
H 0.176 0.740 0.632
H 0.138 0.420 0.644
H 0.445 0.693 0.626
H 0.508 0.730 0.863
H 0.186 0.475 0.881
H 0.243 0.778 0.860
H 0.745 0.264 0.360
H 0.408 0.442 0.501
H 0.136 0.417 0.359
H 0.125 0.155 0.235
H 0.435 0.205 0.384
H 0.757 0.955 0.734
H 0.773 0.988 0.270
H 0.170 0.737 0.369
H 0.442 0.689 0.374
H 0.182 0.466 0.117
H 0.835 0.409 0.002
H 0.413 0.430 0.000
H 0.435 0.207 0.619
H 0.746 0.269 0.645
H 0.974 0.810 0.788
H 0.397 0.165 0.856
H 0.399 0.162 0.142
H 0.668 0.475 0.878
Pb 0.930 0.911 0.154
Pb 0.989 0.054 0.853
Y has 10 or 11 H at 2.09–2.40 Å; Ti has 8 H at 1.70–2.00 Å; Pb has 2 H at 1.89–1.91 Å; H–H contacts of 0.75 Å.

The lowest states of the two searches for Y4Ti3H24, in the potential:
group  atoms  Å³/atom  meV/atom
P1        62     8.38       0.0
P1        62     8.40       1.6
P1        62     8.29       4.2
P1        62     8.31       5.3
P1        62     8.41       6.5
P1        62     8.35       6.8
P1        62     7.91      17.6
P1        62     7.92      18.2
P1        62     7.94      18.7
P1        62     7.91      20.1
P1        62     7.97      20.3
P1        62     7.87      20.3

The lowest of them:
P1; a 7.427, b 7.869, c 9.549, α 90.0, β 71.2, γ 79.9
Y 0.981 0.442 0.029
Y 0.544 0.367 0.888
Y 0.248 0.959 0.965
Y 0.808 0.819 0.820
Y 0.983 0.442 0.526
Y 0.540 0.371 0.388
Y 0.248 0.960 0.455
Y 0.804 0.822 0.322
Ti 0.249 0.540 0.712
Ti 0.557 0.713 0.634
Ti 0.985 0.162 0.776
Ti 0.238 0.560 0.213
Ti 0.552 0.698 0.134
Ti 0.977 0.166 0.279
H 0.043 0.405 0.762
H 0.817 0.296 0.699
H 0.416 0.148 0.922
H 0.414 0.150 0.415
H 0.261 0.424 0.554
H 0.282 0.768 0.706
H 0.261 0.422 0.863
H 0.526 0.875 0.781
H 0.776 0.811 0.579
H 0.721 0.583 0.962
H 0.394 0.634 0.318
H 0.747 0.102 0.833
H 0.981 0.980 0.393
H 0.523 0.876 0.504
H 0.427 0.595 0.789
H 0.228 0.042 0.718
H 0.818 0.295 0.937
H 0.061 0.657 0.642
H 0.984 0.977 0.895
H 0.059 0.656 0.875
H 0.730 0.591 0.715
H 0.989 0.975 0.660
H 0.529 0.871 0.012
H 0.452 0.355 0.660
H 0.030 0.423 0.265
H 0.811 0.297 0.201
H 0.101 0.198 0.400
H 0.631 0.154 0.111
H 0.054 0.667 0.136
H 0.423 0.600 0.545
H 0.525 0.151 0.136
H 0.528 0.873 0.268
H 0.775 0.787 0.078
H 0.727 0.592 0.466
H 0.221 0.051 0.217
H 0.741 0.105 0.340
H 0.107 0.196 0.899
H 0.396 0.632 0.030
H 0.509 0.461 0.146
H 0.101 0.198 0.096
H 0.810 0.299 0.440
H 0.054 0.668 0.382
H 0.285 0.787 0.200
H 0.272 0.403 0.339
H 0.719 0.586 0.225
H 0.977 0.982 0.162
H 0.110 0.195 0.593
H 0.273 0.401 0.071
Y has 8 to 12 H at 2.06–2.50 Å; Ti has 8 or 9 H at 1.73–2.03 Å; H–H contacts of 0.75 Å; Ti–Ti contacts of 2.63–2.76 Å.

The lowest states of the two searches for Y5Ti2H23, in the potential:
group  atoms  Å³/atom  meV/atom
P1        60     8.44       0.0
P-1       60     8.55       2.8
P1        60     8.48       3.1
P1        60     8.44       3.1
P-1       60     8.59       3.3
P1        60     8.54       3.8
P1        60     8.64      13.2
P1        60     8.58      13.7
P1        60     8.69      14.8
P1        60     8.60      19.2
P1        60     8.66      19.4
P1        60     8.70      19.8

The lowest of them:
P1; a 6.346, b 7.882, c 10.375, α 92.8, β 91.4, γ 102.0
Y 0.863 0.273 0.549
Y 0.163 0.594 0.812
Y 0.606 0.389 0.854
Y 0.004 0.895 0.336
Y 0.754 0.805 0.676
Y 0.279 0.043 0.661
Y 0.545 0.166 0.211
Y 0.456 0.660 0.135
Y 0.055 0.142 0.948
Y 0.411 0.464 0.505
Ti 0.909 0.536 0.115
Ti 0.502 0.980 0.928
Ti 0.483 0.858 0.420
Ti 0.095 0.296 0.247
H 0.760 0.626 0.235
H 0.374 0.391 0.284
H 0.974 0.058 0.741
H 0.127 0.489 0.613
H 0.298 0.992 0.462
H 0.040 0.751 0.159
H 0.416 0.754 0.947
H 0.477 0.564 0.726
H 0.192 0.236 0.554
H 0.352 0.479 0.956
H 0.837 0.626 0.807
H 0.576 0.116 0.793
H 0.344 0.891 0.268
H 0.599 0.074 0.395
H 0.086 0.786 0.680
H 0.901 0.344 0.762
H 0.744 0.652 0.022
H 0.018 0.342 0.090
H 0.543 0.285 0.637
H 0.256 0.282 0.792
H 0.613 0.937 0.081
H 0.846 0.378 0.243
H 0.455 0.855 0.773
H 0.268 0.252 0.126
H 0.468 0.648 0.347
H 0.232 0.139 0.306
H 0.728 0.788 0.461
H 0.212 0.734 0.419
H 0.958 0.089 0.163
H 0.224 0.947 0.863
H 0.915 0.441 0.952
H 0.767 0.921 0.893
H 0.979 0.987 0.543
H 0.913 0.159 0.348
H 0.627 0.414 0.091
H 0.136 0.632 0.026
H 0.634 0.330 0.407
H 0.092 0.404 0.406
H 0.601 0.996 0.570
H 0.437 0.737 0.566
H 0.307 0.977 0.055
H 0.414 0.180 0.962
H 0.143 0.531 0.224
H 0.753 0.542 0.576
H 0.653 0.874 0.281
H 0.713 0.165 0.982
Y has 10 or 11 H at 2.09–2.53 Å; Ti has 9 H at 1.74–1.90 Å; Ti–Ti contacts of 2.82 Å.

The lowest states of the two searches for Y3Ti2H16, in the potential:
group   atoms  Å³/atom  meV/atom
P21/c      42     8.02       0.0
P-421m     42     8.67      13.8
Cm         42     8.64      13.9
Cm         42     8.64      13.9
P1         42     8.61      13.9
P1         42     8.61      13.9
P1         42     8.50      14.8
P1         42     8.64      18.5
Cm         42     8.65      19.3
P1         42     8.60      19.9
P1         42     8.56      22.0
Pc         42     8.69      23.4

The lowest of them:
P21/c; a 6.013, b 7.446, c 8.098, α 90.0, β 111.7, γ 90.0
Y 4e 0.077 0.170 0.200
Y 2b 0.500 0.000 0.000
Ti 4e 0.299 0.950 0.573
H 4e 0.954 0.879 0.521
H 4e 0.253 0.794 0.039
H 4e 0.743 0.360 0.735
H 4e 0.662 0.626 0.764
H 4e 0.434 0.145 0.483
H 4e 0.423 0.433 0.732
H 4e 0.846 0.413 0.162
H 4e 0.126 0.415 0.440
Y has 10 or 11 H at 2.12–2.50 Å; Ti has 9 H at 1.80–2.03 Å.

The lowest states of the two searches for YTi2H11, in the potential:
group  atoms  Å³/atom  meV/atom
Pmn21     28     7.23       0.0
Pmn21     28     7.23       0.0
P21       28     7.22       6.0
P-42m     28     7.28       8.7
C2/c      28     7.43       8.7
P1        28     7.39       8.9
P1        28     7.47      12.7
Pc        28     7.24      13.7
Pc        28     7.24      13.7
P1        28     7.24      13.7
P1        28     7.25      13.7
P1        28     7.49      14.4

The lowest of them:
Pmn21; a 6.197, b 5.149, c 6.342, α 90.0, β 90.0, γ 90.0
Y 2a 0.500 0.496 0.254
Ti 4b 0.233 0.966 0.017
H 4b 0.713 0.384 0.525
H 2a 0.500 0.185 0.015
H 4b 0.777 0.200 0.250
H 4b 0.234 0.190 0.783
H 2a 0.000 0.888 0.171
H 2a 0.000 0.894 0.866
H 2a 0.000 0.203 0.514
H 2a 0.000 0.208 0.022
Y has 12 H at 2.13–2.38 Å; Ti has 10 H at 1.77–2.00 Å; Ti–Ti contacts of 2.88 Å.
